# A search under pressure: CoSn4S2N2O12

DFT here is VASP in r²SCAN+rVV10.

S24 at 20 GPa, as DFT relaxed it:
P1; a 4.503, b 6.356, c 15.903, α 98.1, β 90.3, γ 91.3
Co 0.981 0.934 0.555
Co 0.963 0.418 0.561
Sn 0.418 0.826 0.002
Sn 0.914 0.025 0.855
Sn 0.409 0.223 0.708
Sn 0.912 0.636 0.157
Sn 0.416 0.331 0.000
Sn 0.917 0.527 0.853
Sn 0.404 0.725 0.707
Sn 0.942 0.127 0.140
S 0.642 0.171 0.576
S 0.591 0.926 0.287
S 0.523 0.644 0.502
S 0.431 0.405 0.263
N 0.157 0.069 0.464
N 0.220 0.119 0.403
N 0.021 0.472 0.375
N 0.102 0.637 0.381
O 0.136 0.855 0.102
O 0.631 0.599 0.057
O 0.185 0.057 0.956
O 0.144 0.260 0.808
O 0.170 0.951 0.662
O 0.641 0.987 0.755
O 0.204 0.662 0.526
O 0.175 0.458 0.663
O 0.803 0.739 0.284
O 0.288 0.586 0.228
O 0.634 0.099 0.048
O 0.642 0.927 0.184
O 0.196 0.561 0.951
O 0.691 0.293 0.902
O 0.696 0.789 0.906
O 0.147 0.764 0.809
O 0.632 0.811 0.457
O 0.642 0.499 0.754
O 0.583 0.435 0.461
O 0.679 0.678 0.591
O 0.746 0.118 0.326
O 0.240 0.208 0.238
O 0.107 0.372 0.090
O 0.695 0.372 0.196
Co has 3 or 5 N/O at 1.86–2.25 Å (uncounted ones from 2.35); Sn has 5 to 7 O at 1.97–2.23 Å; S has 0 to 4 O at 1.43–1.66 Å; N–N contacts of 1.10 Å; Co–S contacts of 2.15–2.16 Å.

VASP's OSZICAR for S24 at 20 GPa, and the stress from its OUTCAR, to which the script adds a correction for the finite basis (the Pulay stress):
       N       E                     dE             d eps       ncg     rms          rms(c)
DAV:   1     0.118222979238E+05    0.11822E+05   -0.64421E+04 30824   0.104E+04
DAV:   2     0.512287813629E+04   -0.66994E+04   -0.54897E+04 20696   0.231E+03
DAV:   3     0.125028888148E+04   -0.38726E+04   -0.35509E+04 25608   0.855E+02
DAV:   4    -0.637005220924E+02   -0.13140E+04   -0.12014E+04 35872   0.709E+02
DAV:   5    -0.444325547529E+03   -0.38063E+03   -0.34809E+03 37304   0.550E+02
DAV:   6    -0.580163875106E+03   -0.13584E+03   -0.12672E+03 37840   0.340E+02    0.892E+01
DAV:   7    -0.494723633072E+03    0.85440E+02   -0.52962E+02 37064   0.321E+02    0.724E+01
DAV:   8    -0.482645701946E+03    0.12078E+02   -0.13710E+02 33040   0.313E+02    0.491E+01
DAV:   9    -0.483945373591E+03   -0.12997E+01   -0.98334E+01 37744   0.135E+02    0.479E+01
DAV:  10    -0.483101092431E+03    0.84428E+00   -0.88023E+01 36768   0.124E+02    0.352E+01
DAV:  11    -0.483879464687E+03   -0.77837E+00   -0.11812E+01 37960   0.536E+01    0.240E+01
DAV:  12    -0.482820563839E+03    0.10589E+01   -0.32145E+01 35352   0.868E+01    0.279E+01
DAV:  13    -0.481415153355E+03    0.14054E+01   -0.72677E+00 37696   0.376E+01    0.160E+01
DAV:  14    -0.481126466270E+03    0.28869E+00   -0.54487E+00 35696   0.366E+01    0.587E+00
DAV:  15    -0.481273134202E+03   -0.14667E+00   -0.34445E-01 35136   0.586E+00    0.556E+00
DAV:  16    -0.481360971930E+03   -0.87838E-01   -0.83807E-02 37672   0.342E+00    0.508E+00
DAV:  17    -0.481594750325E+03   -0.23378E+00   -0.46460E-01 37336   0.956E+00    0.334E+00
DAV:  18    -0.481684568392E+03   -0.89818E-01   -0.36145E-01 36976   0.124E+01    0.154E+00
DAV:  19    -0.481690073003E+03   -0.55046E-02   -0.96753E-02 37680   0.761E+00    0.860E-01
DAV:  20    -0.481697946259E+03   -0.78733E-02   -0.66851E-02 38000   0.422E+00    0.681E-01
DAV:  21    -0.481698925460E+03   -0.97920E-03   -0.11844E-02 38008   0.261E+00    0.541E-01
DAV:  22    -0.481701128250E+03   -0.22028E-02   -0.13452E-02 37944   0.322E+00    0.455E-01
DAV:  23    -0.481702044943E+03   -0.91669E-03   -0.15192E-02 37440   0.264E+00    0.388E-01
DAV:  24    -0.481703169245E+03   -0.11243E-02   -0.16595E-02 35976   0.270E+00    0.273E-01
DAV:  25    -0.481704360395E+03   -0.11912E-02   -0.90037E-03 37824   0.175E+00    0.194E-01
DAV:  26    -0.481705265780E+03   -0.90538E-03   -0.47960E-03 37960   0.817E-01    0.183E-01
DAV:  27    -0.481706090003E+03   -0.82422E-03   -0.57859E-03 29672   0.125E+00    0.125E-01
DAV:  28    -0.481706901779E+03   -0.81178E-03   -0.82718E-03 36656   0.834E-01    0.122E-01
DAV:  29    -0.481707371148E+03   -0.46937E-03   -0.17890E-03 23736   0.492E-01    0.949E-02
DAV:  30    -0.481707842752E+03   -0.47160E-03   -0.77815E-03 25768   0.749E-01    0.653E-02
DAV:  31    -0.481708179639E+03   -0.33689E-03   -0.37269E-03 32632   0.479E-01    0.485E-02
DAV:  32    -0.481708327744E+03   -0.14811E-03   -0.17103E-03 21088   0.398E-01    0.455E-02
DAV:  33    -0.481708409437E+03   -0.81693E-04   -0.20143E-03 21400   0.328E-01    0.348E-02
DAV:  34    -0.481708446774E+03   -0.37337E-04   -0.80513E-05 16240   0.334E-01    0.203E-02
DAV:  35    -0.481708470982E+03   -0.24208E-04   -0.33383E-04 18104   0.152E-01    0.172E-02
DAV:  36    -0.481708491228E+03   -0.20246E-04   -0.10367E-04 17136   0.955E-02    0.154E-02
DAV:  37    -0.481708495101E+03   -0.38726E-05   -0.23748E-05 14160   0.934E-02
   1 F= -.48170850E+03 E0= -.48170850E+03  d E =-.236166E-20  mag=     6.0006
  in kB     195.19608   193.77731   195.27809     0.02604    -0.16205     0.01550
  external pressure =      194.75 kB  Pullay stress =        0.00 kB

S1 at 20 GPa, as DFT relaxed it:
P1; a 4.441, b 6.331, c 16.195, α 98.5, β 91.5, γ 90.2
Co 0.181 0.425 0.550
Co 0.166 0.925 0.553
Sn 0.632 0.334 0.997
Sn 0.120 0.028 0.851
Sn 0.596 0.222 0.704
Sn 0.157 0.144 0.143
Sn 0.634 0.833 0.999
Sn 0.122 0.528 0.850
Sn 0.610 0.721 0.704
Sn 0.150 0.635 0.148
S 0.888 0.680 0.581
S 0.902 0.495 0.327
S 0.730 0.155 0.508
S 0.652 0.940 0.259
N 0.344 0.583 0.473
N 0.364 0.732 0.445
N 0.110 0.122 0.347
N 0.338 0.109 0.374
O 0.364 0.374 0.094
O 0.843 0.107 0.052
O 0.409 0.064 0.948
O 0.343 0.260 0.804
O 0.374 0.453 0.655
O 0.385 0.952 0.652
O 0.400 0.158 0.520
O 0.834 0.485 0.754
O 0.583 0.456 0.328
O 0.508 0.121 0.221
O 0.842 0.603 0.055
O 0.971 0.406 0.206
O 0.412 0.565 0.947
O 0.913 0.298 0.904
O 0.905 0.796 0.902
O 0.339 0.761 0.801
O 0.824 0.331 0.468
O 0.835 0.998 0.754
O 0.837 0.952 0.467
O 0.874 0.189 0.596
O 0.988 0.716 0.324
O 0.491 0.732 0.229
O 0.321 0.863 0.086
O 0.935 0.913 0.197
Co has 4 or 5 N/O at 1.84–2.20 Å (uncounted ones from 2.24); Sn has 5 or 6 O at 1.97–2.15 Å; S has 0 to 4 O at 1.44–1.62 Å; N–N contacts of 1.10–1.12 Å; Co–S contacts of 2.08–2.09 Å.

VASP's OSZICAR for S1 at 20 GPa, and the stress from its OUTCAR, to which the script adds a correction for the finite basis (the Pulay stress):
       N       E                     dE             d eps       ncg     rms          rms(c)
DAV:   1     0.110070963247E+05    0.11007E+05   -0.75578E+04 31560   0.105E+04
DAV:   2     0.478710925183E+04   -0.62200E+04   -0.51810E+04 21045   0.235E+03
DAV:   3     0.114632984328E+04   -0.36408E+04   -0.33557E+04 25720   0.855E+02
DAV:   4    -0.116773493512E+03   -0.12631E+04   -0.11590E+04 36020   0.709E+02
DAV:   5    -0.472246360364E+03   -0.35547E+03   -0.32741E+03 37070   0.529E+02
DAV:   6    -0.593190643702E+03   -0.12094E+03   -0.11303E+03 37710   0.328E+02    0.921E+01
DAV:   7    -0.500878285837E+03    0.92312E+02   -0.41439E+02 36650   0.319E+02    0.740E+01
DAV:   8    -0.482123958261E+03    0.18754E+02   -0.15855E+02 33010   0.326E+02    0.498E+01
DAV:   9    -0.486112448500E+03   -0.39885E+01   -0.12059E+02 37060   0.161E+02    0.523E+01
DAV:  10    -0.484019120383E+03    0.20933E+01   -0.12753E+02 36400   0.133E+02    0.360E+01
DAV:  11    -0.483429147558E+03    0.58997E+00   -0.15598E+01 37810   0.481E+01    0.234E+01
DAV:  12    -0.482220343782E+03    0.12088E+01   -0.33384E+00 35640   0.333E+01    0.169E+01
DAV:  13    -0.481994384813E+03    0.22596E+00   -0.21785E+00 37760   0.227E+01    0.648E+00
DAV:  14    -0.481678481077E+03    0.31590E+00   -0.15656E+00 37400   0.222E+01    0.311E+00
DAV:  15    -0.481696107177E+03   -0.17626E-01   -0.42325E-01 37740   0.104E+01    0.205E+00
DAV:  16    -0.481674246782E+03    0.21860E-01   -0.62912E-02 37500   0.542E+00    0.245E+00
DAV:  17    -0.481689654814E+03   -0.15408E-01   -0.39963E-02 37680   0.485E+00    0.964E-01
DAV:  18    -0.481691131533E+03   -0.14767E-02   -0.28229E-02 37700   0.360E+00    0.486E-01
DAV:  19    -0.481691260138E+03   -0.12861E-03   -0.13329E-02 37840   0.217E+00    0.300E-01
DAV:  20    -0.481690256260E+03    0.10039E-02   -0.28899E-03 37640   0.133E+00    0.268E-01
DAV:  21    -0.481689448933E+03    0.80733E-03   -0.26208E-03 36410   0.190E+00    0.150E-01
DAV:  22    -0.481688954907E+03    0.49403E-03   -0.19788E-03 34870   0.155E+00    0.112E-01
DAV:  23    -0.481688678950E+03    0.27596E-03   -0.12622E-03 29660   0.142E+00    0.503E-02
DAV:  24    -0.481688804911E+03   -0.12596E-03   -0.18842E-03 37830   0.652E-01    0.644E-02
DAV:  25    -0.481688857731E+03   -0.52820E-04   -0.52259E-04 29880   0.277E-01    0.800E-02
DAV:  26    -0.481688860700E+03   -0.29687E-05   -0.29802E-05 17680   0.763E-02
   1 F= -.48168886E+03 E0= -.48168886E+03  d E =-.635877E-17  mag=     2.0011
  in kB     192.50568   191.50291   192.59885    -0.02758     0.06806     0.08088
  external pressure =      192.20 kB  Pullay stress =        0.00 kB

S2 at 20 GPa, as DFT relaxed it:
P1; a 4.494, b 6.356, c 15.916, α 98.0, β 90.4, γ 91.1
Co 0.350 0.532 0.562
Co 0.365 0.012 0.550
Sn 0.807 0.428 0.001
Sn 0.303 0.129 0.852
Sn 0.796 0.828 0.706
Sn 0.300 0.238 0.156
Sn 0.806 0.932 0.998
Sn 0.305 0.627 0.852
Sn 0.791 0.326 0.705
Sn 0.335 0.728 0.138
S 0.023 0.777 0.574
S 0.972 0.524 0.285
S 0.912 0.256 0.499
S 0.823 0.006 0.261
N 0.530 0.777 0.466
N 0.565 0.660 0.409
N 0.400 0.062 0.371
N 0.494 0.224 0.377
O 0.527 0.456 0.100
O 0.021 0.200 0.055
O 0.585 0.163 0.950
O 0.536 0.364 0.808
O 0.557 0.556 0.664
O 0.029 0.590 0.753
O 0.026 0.421 0.455
O 0.561 0.061 0.657
O 0.192 0.341 0.283
O 0.677 0.186 0.225
O 0.024 0.701 0.047
O 0.035 0.530 0.182
O 0.574 0.660 0.954
O 0.085 0.393 0.904
O 0.080 0.894 0.900
O 0.531 0.865 0.806
O 0.970 0.046 0.458
O 0.030 0.102 0.752
O 0.592 0.278 0.522
O 0.068 0.282 0.588
O 0.114 0.717 0.328
O 0.626 0.810 0.238
O 0.498 0.973 0.088
O 0.083 0.972 0.194
Co has 3 or 4 N/O at 1.85–2.22 Å (uncounted ones from 2.26); Sn has 5 to 7 O at 1.97–2.23 Å; S has 0 to 4 O at 1.43–1.67 Å; N–N contacts of 1.10 Å; Co–S contacts of 2.15 Å.

VASP's OSZICAR for S2 at 20 GPa, and the stress from its OUTCAR, to which the script adds a correction for the finite basis (the Pulay stress):
       N       E                     dE             d eps       ncg     rms          rms(c)
DAV:   1     0.109871186979E+05    0.10987E+05   -0.75191E+04 31560   0.104E+04
DAV:   2     0.477903058977E+04   -0.62081E+04   -0.51677E+04 20990   0.235E+03
DAV:   3     0.113856320113E+04   -0.36405E+04   -0.33508E+04 25850   0.855E+02
DAV:   4    -0.119453264134E+03   -0.12580E+04   -0.11536E+04 36080   0.708E+02
DAV:   5    -0.473179177137E+03   -0.35373E+03   -0.32608E+03 37050   0.530E+02
DAV:   6    -0.593038755636E+03   -0.11986E+03   -0.11224E+03 37655   0.327E+02    0.903E+01
DAV:   7    -0.499919121254E+03    0.93120E+02   -0.41020E+02 36720   0.310E+02    0.737E+01
DAV:   8    -0.482536728634E+03    0.17382E+02   -0.15385E+02 33380   0.313E+02    0.495E+01
DAV:   9    -0.483879507333E+03   -0.13428E+01   -0.91992E+01 37500   0.130E+02    0.485E+01
DAV:  10    -0.482631930792E+03    0.12476E+01   -0.92537E+01 36260   0.117E+02    0.362E+01
DAV:  11    -0.483646253338E+03   -0.10143E+01   -0.12298E+01 37840   0.591E+01    0.228E+01
DAV:  12    -0.482663770808E+03    0.98248E+00   -0.34002E+01 36920   0.853E+01    0.283E+01
DAV:  13    -0.481465825085E+03    0.11979E+01   -0.60289E+00 37600   0.307E+01    0.177E+01
DAV:  14    -0.480973935410E+03    0.49189E+00   -0.53723E+00 35260   0.422E+01    0.675E+00
DAV:  15    -0.481141675215E+03   -0.16774E+00   -0.41730E-01 35470   0.537E+00    0.646E+00
DAV:  16    -0.481176521573E+03   -0.34846E-01   -0.49050E-02 36920   0.206E+00    0.629E+00
DAV:  17    -0.481356187601E+03   -0.17967E+00   -0.37045E-01 37540   0.556E+00    0.548E+00
DAV:  18    -0.481452716880E+03   -0.96529E-01   -0.53568E-01 37260   0.615E+00    0.471E+00
DAV:  19    -0.481491696989E+03   -0.38980E-01   -0.91230E-01 37800   0.940E+00    0.338E+00
DAV:  20    -0.481521523102E+03   -0.29826E-01   -0.20631E-01 37690   0.109E+01    0.169E+00
DAV:  21    -0.481520948779E+03    0.57432E-03   -0.90834E-02 37840   0.738E+00    0.109E+00
DAV:  22    -0.481522228454E+03   -0.12797E-02   -0.15559E-01 37840   0.491E+00    0.102E+00
DAV:  23    -0.481533963607E+03   -0.11735E-01   -0.60752E-02 37810   0.200E+00    0.918E-01
DAV:  24    -0.481551806916E+03   -0.17843E-01   -0.58586E-02 37660   0.221E+00    0.702E-01
DAV:  25    -0.481571592799E+03   -0.19786E-01   -0.44547E-01 36990   0.538E+00    0.663E-01
DAV:  26    -0.481581004779E+03   -0.94120E-02   -0.68449E-02 33890   0.254E+00    0.581E-01
DAV:  27    -0.481588235530E+03   -0.72308E-02   -0.39816E-02 37340   0.154E+00    0.519E-01
DAV:  28    -0.481594084364E+03   -0.58488E-02   -0.72895E-02 30650   0.207E+00    0.456E-01
DAV:  29    -0.481599466088E+03   -0.53817E-02   -0.10222E-01 32140   0.250E+00    0.399E-01
DAV:  30    -0.481603893410E+03   -0.44273E-02   -0.29697E-02 36850   0.142E+00    0.332E-01
DAV:  31    -0.481606158690E+03   -0.22653E-02   -0.10200E-01 29380   0.299E+00    0.273E-01
DAV:  32    -0.481607532831E+03   -0.13741E-02   -0.79388E-02 31550   0.276E+00    0.199E-01
DAV:  33    -0.481609205775E+03   -0.16729E-02   -0.21470E-02 33490   0.155E+00    0.119E-01
DAV:  34    -0.481609511869E+03   -0.30609E-03   -0.20910E-03 34460   0.726E-01    0.114E-01
DAV:  35    -0.481609788482E+03   -0.27661E-03   -0.50123E-04 20890   0.445E-01    0.757E-02
DAV:  36    -0.481609873735E+03   -0.85253E-04   -0.25259E-03 22950   0.722E-01    0.579E-02
DAV:  37    -0.481609851622E+03    0.22112E-04   -0.10735E-03 24040   0.433E-01    0.582E-02
DAV:  38    -0.481609808636E+03    0.42986E-04   -0.41308E-04 23290   0.214E-01    0.670E-02
DAV:  39    -0.481609851183E+03   -0.42547E-04   -0.60393E-05 17020   0.935E-02    0.617E-02
DAV:  40    -0.481609963049E+03   -0.11187E-03   -0.21010E-04 16300   0.203E-01    0.382E-02
DAV:  41    -0.481610035170E+03   -0.72121E-04   -0.75501E-04 19360   0.359E-01    0.182E-02
DAV:  42    -0.481610057797E+03   -0.22627E-04   -0.24608E-04 18260   0.143E-01    0.159E-02
DAV:  43    -0.481610067285E+03   -0.94878E-05   -0.73593E-05 14040   0.940E-02
   1 F= -.48161007E+03 E0= -.48161007E+03  d E =-.290861E-31  mag=     6.0003
  in kB     194.34860   193.60459   194.75389     0.08629    -0.02034     0.07727
  external pressure =      194.24 kB  Pullay stress =        0.00 kB

SnO2 at 20 GPa, as DFT relaxed it:
Pa-3; a 4.972, b 4.972, c 4.972, α 90.0, β 90.0, γ 90.0
Sn 4b 0.500 0.500 0.500
O 8c 0.657 0.343 0.843
Sn has 6 O at 2.03 Å.

VASP's OSZICAR for SnO2 at 20 GPa, and the stress from its OUTCAR, to which the script adds a correction for the finite basis (the Pulay stress):
       N       E                     dE             d eps       ncg     rms          rms(c)
DAV:   1    -0.165180263335E+03   -0.16518E+03   -0.18278E+00  3072   0.325E+01    0.292E+00
DAV:   2    -0.165136911037E+03    0.43352E-01   -0.26507E-01  3440   0.143E+01    0.160E+00
DAV:   3    -0.165141140619E+03   -0.42296E-02   -0.64388E-02  3232   0.317E+00    0.132E+00
DAV:   4    -0.165141561691E+03   -0.42107E-03   -0.40710E-03  3520   0.902E-01    0.107E+00
DAV:   5    -0.165142128685E+03   -0.56699E-03   -0.56353E-04  3216   0.845E-01    0.126E-01
DAV:   6    -0.165141813906E+03    0.31478E-03   -0.63906E-04  3472   0.105E+00    0.187E-02
DAV:   7    -0.165141822244E+03   -0.83387E-05   -0.12312E-04  2784   0.612E-02    0.356E-02
DAV:   8    -0.165141825003E+03   -0.27588E-05   -0.11917E-06  1408   0.209E-02
   1 F= -.16514183E+03 E0= -.16514183E+03  d E =-.925776E-18
  in kB     194.51738   194.51738   194.51738    -0.00000    -0.00000     0.00000
  external pressure =      194.52 kB  Pullay stress =        0.00 kB

CoSO4 at 20 GPa, as DFT relaxed it:
Cmcm; a 5.136, b 7.280, c 5.937, α 90.0, β 90.0, γ 90.0
Co 4a 0.000 0.000 0.500
S 4c 0.500 0.870 0.250
O 8g 0.266 0.011 0.750
O 8f 0.500 0.234 0.958
Co has 6 O at 1.95–2.02 Å; S has 4 O at 1.45–1.48 Å.

VASP's OSZICAR for CoSO4 at 20 GPa, and the stress from its OUTCAR, to which the script adds a correction for the finite basis (the Pulay stress):
       N       E                     dE             d eps       ncg     rms          rms(c)
DAV:   1     0.156404936395E+04    0.15640E+04   -0.55371E+04 19840   0.354E+03
DAV:   2     0.618123077520E+02   -0.15022E+04   -0.14051E+04 18584   0.132E+03
DAV:   3    -0.139811379162E+03   -0.20162E+03   -0.19765E+03 19960   0.505E+02
DAV:   4    -0.150549245307E+03   -0.10738E+02   -0.10477E+02 19888   0.983E+01
DAV:   5    -0.151181486513E+03   -0.63224E+00   -0.59819E+00 18944   0.219E+01
DAV:   6    -0.151286359929E+03   -0.10487E+00   -0.10126E+00 19888   0.805E+00    0.309E+01
DAV:   7    -0.107275800956E+03    0.44011E+02   -0.71266E+01 17488   0.190E+02    0.152E+01
DAV:   8    -0.105581620228E+03    0.16942E+01   -0.81449E+00 18736   0.362E+01    0.951E+00
DAV:   9    -0.105394671189E+03    0.18695E+00   -0.42581E+00 19232   0.255E+01    0.689E+00
DAV:  10    -0.105732135980E+03   -0.33746E+00   -0.32890E-01 19080   0.134E+01    0.528E+00
DAV:  11    -0.105906628043E+03   -0.17449E+00   -0.70795E-01 18928   0.254E+01    0.236E+00
DAV:  12    -0.106001379544E+03   -0.94752E-01   -0.10699E-01 19720   0.966E+00    0.116E+00
DAV:  13    -0.106012639654E+03   -0.11260E-01   -0.20699E-02 19240   0.460E+00    0.661E-01
DAV:  14    -0.106012550956E+03    0.88697E-04   -0.91961E-03 19544   0.478E+00    0.201E-01
DAV:  15    -0.106012509334E+03    0.41622E-04   -0.28937E-03 19552   0.134E+00    0.877E-02
DAV:  16    -0.106012628616E+03   -0.11928E-03   -0.69303E-04 18528   0.993E-01    0.538E-02
DAV:  17    -0.106012634372E+03   -0.57554E-05   -0.55085E-05 15536   0.270E-01    0.286E-02
DAV:  18    -0.106012627799E+03    0.65722E-05   -0.28257E-05 12296   0.234E-01    0.114E-02
DAV:  19    -0.106012627276E+03    0.52341E-06   -0.11781E-05  8960   0.799E-02
   1 F= -.10601263E+03 E0= -.10601263E+03  d E =-.388102E-72  mag=     6.0000
  in kB     187.08981   187.00289   187.75643     0.00000    -0.00000     0.00000
  external pressure =      187.28 kB  Pullay stress =        0.00 kB

N at 20 GPa, as DFT relaxed it:
R-3c; a 7.389, b 7.389, c 10.402, α 90.0, β 90.0, γ 120.0
N 36f 0.462 0.397 0.118
N 12c 0.333 0.667 0.614
N–N contacts of 1.09 Å.

VASP's OSZICAR for N at 20 GPa, and the stress from its OUTCAR, to which the script adds a correction for the finite basis (the Pulay stress):
       N       E                     dE             d eps       ncg     rms          rms(c)
DAV:   1    -0.139744694918E+03   -0.13974E+03   -0.28712E+00  4827   0.220E+01    0.122E+00
DAV:   2    -0.139743291831E+03    0.14031E-02   -0.97573E-02  5112   0.200E+00    0.670E-01
DAV:   3    -0.139742959877E+03    0.33195E-03   -0.88893E-03  6011   0.748E-01    0.157E-01
DAV:   4    -0.139743089937E+03   -0.13006E-03   -0.14969E-04  5832   0.101E-01    0.399E-02
DAV:   5    -0.139743095764E+03   -0.58274E-05   -0.55167E-05  5472   0.441E-02    0.598E-03
DAV:   6    -0.139743096037E+03   -0.27349E-06   -0.13488E-06  2432   0.133E-02
   1 F= -.13974310E+03 E0= -.13974310E+03  d E =-.857708E-12
  in kB     195.97990   195.97990   197.48262    -0.00000     0.00000    -0.00000
  external pressure =      196.48 kB  Pullay stress =        0.00 kB

Co3S8 at 20 GPa, as DFT relaxed it:
R-3; a 7.405, b 7.405, c 8.943, α 90.0, β 90.0, γ 120.0
Co 9e 0.167 0.833 0.333
S 18f 0.428 0.350 0.460
S 6c 0.000 0.000 0.617
Co has 6 neighbours at 2.18–2.19 Å; S has 3 or 4 neighbours at 2.05–2.19 Å.

VASP's OSZICAR for Co3S8 at 20 GPa, and the stress from its OUTCAR, to which the script adds a correction for the finite basis (the Pulay stress):
       N       E                     dE             d eps       ncg     rms          rms(c)
DAV:   1     0.157896051788E+04    0.15790E+04   -0.55218E+04 28382   0.346E+03
DAV:   2     0.865864632198E+02   -0.14924E+04   -0.14129E+04 29662   0.117E+03
DAV:   3    -0.123040313416E+03   -0.20963E+03   -0.19786E+03 31370   0.503E+02
DAV:   4    -0.147137598286E+03   -0.24097E+02   -0.22853E+02 31556   0.169E+02
DAV:   5    -0.150237763797E+03   -0.31002E+01   -0.29599E+01 30528   0.454E+01
DAV:   6    -0.150816634499E+03   -0.57887E+00   -0.56078E+00 31664   0.240E+01    0.501E+01
DAV:   7    -0.114321645831E+03    0.36495E+02   -0.21547E+02 25464   0.485E+02    0.407E+01
DAV:   8    -0.105271546021E+03    0.90501E+01   -0.31858E+01 26184   0.293E+02    0.171E+01
DAV:   9    -0.107559096947E+03   -0.22876E+01   -0.10516E+01 30648   0.102E+02    0.934E+00
DAV:  10    -0.107523487621E+03    0.35609E-01   -0.19060E+00 31648   0.464E+01    0.384E+00
DAV:  11    -0.107618437142E+03   -0.94950E-01   -0.27067E-01 30136   0.125E+01    0.384E+00
DAV:  12    -0.107715229520E+03   -0.96792E-01   -0.18919E-01 29728   0.160E+01    0.852E-01
DAV:  13    -0.107723727047E+03   -0.84975E-02   -0.28185E-02 30792   0.340E+00    0.422E-01
DAV:  14    -0.107726861840E+03   -0.31348E-02   -0.54940E-03 30984   0.205E+00    0.174E-01
DAV:  15    -0.107727269249E+03   -0.40741E-03   -0.11756E-03 31600   0.938E-01    0.110E-01
DAV:  16    -0.107727421415E+03   -0.15217E-03   -0.24917E-04 29856   0.448E-01    0.469E-02
DAV:  17    -0.107727424867E+03   -0.34523E-05   -0.79040E-05 24200   0.253E-01    0.190E-02
DAV:  18    -0.107727424011E+03    0.85646E-06   -0.88055E-06 13064   0.113E-01
   1 F= -.10772742E+03 E0= -.10772265E+03  d E =-.954950E-02  mag=     0.9982
  in kB     187.38504   187.38504   188.48061    -0.00012     0.00000    -0.00000
  external pressure =      187.75 kB  Pullay stress =        0.00 kB
